# Thermal conductivity of the lattice: NaCr3Cl8O, polymorph S39

The nominal charges in NaCr3Cl8O are Na +1, Cr +3, Cl -1 and O -2.

Thermal conductivity of the lattice of polymorph S39, from three-phonon and isotope scattering in the learned potential (phono3py, relaxation times, with the terms between branches)
| T (K) | Mean over directions (W/(m K)) | Share from coherence between branches |
| --- | --- | --- |
| 100 | 6.91 | 2% |
| 200 | 3.22 | 7% |
| 300 | 2.24 | 14% |
| 600 | 1.34 | 29% |
| 900 | 1.05 | 39% |

At 300 K, in W/(m K)
| Mean | Error bar | Along a | Along b | Along c | Mean with 30 nm grains |
| --- | --- | --- | --- | --- | --- |
| 2.2 | ±0.9 | 3.42 | 1.14 | 2.36 | 1.41 |

Sources of the error bar of S39, added in quadrature
| Source | Arithmetic | Change (W/(m K)) |
| --- | --- | --- |
| Mesh, carried on to an endless one | (2.240 − 1.917)/(∛(216/84) − 1) | 0.873 |
| Range of the constants | 1.686 − 1.917 | −0.231 |

Diffusivity κ/C and effusivity √(κC) of S39, from the mean conductivity and the harmonic heat capacity
| T (K) | κ (W/(m K)) | C (MJ/(m³ K)) | Diffusivity (mm²/s) | Effusivity (W √s/(m² K)) |
| --- | --- | --- | --- | --- |
| 100 | 6.91 | 0.981 | 7.05 | 2600 |
| 300 | 2.24 | 1.77 | 1.26 | 1990 |
| 600 | 1.34 | 1.94 | 0.690 | 1610 |

The modes of S39 at 300 K, with medians weighted by the heat carried as particles
| Median frequency (THz) | Speed (km/s) | Lifetime (ps) | Mean free path (nm) |
| --- | --- | --- | --- |
| 1.4 | 2.47 | 7.7 | 20 |

Anharmonicity of S39
| T (K) | Width ÷ frequency, capped at 100%, mean by heat capacity | Heat capacity in overdamped modes | Anharmonic share of the rms force |
| --- | --- | --- | --- |
| 100 | 0.6% | 0.0% | 18% |
| 300 | 1.9% | 0.0% | 22% |
| 600 | 3.8% | 0.0% | 31% |

Limits and warnings
The bar is the mean's alone, and covers the mesh and the range of the third-order constants, but those constants weren't tested against DFT for S39. It doesn't cover the harmonic supercell's size, four-phonon scattering, the shift of frequencies with temperature or defects, which may matter more. The values along a, b and c understate the anisotropy: on the same mesh the principal values of S39 at 300 K are 0.575, 2.72 and 3.43 W/(m K).
In S39 a coarser mesh changes the value at 300 K by −14%, so it isn't converged to better than that.
The potential has no spins, so magnetic order, its heat capacity and its coupling to the lattice are left out.
For Na in S39 57% of the rms force isn't harmonic at 600 K, so that element's motion is rough from there.
No separate long-range electric term is added to the phonons, so the splitting of longitudinal from transverse optical modes is missing at Γ and rough near it.
The values are for a perfect crystal, and assume that the phase survives at each temperature.

Wall time and hardware
The test of anharmonicity, the third-order constants and phono3py's three runs, in the learned potential, for S39 (26 atoms in the cell): 623 s on one H100 and 20 CPU cores, both shared with up to five other calculations.


The mesh misses the longest sound waves, which its part of the bar doesn't cover. In other structures that left the conductivity
  too low as a rule, most of all when cold.

By direction the mesh's error is larger. At 300 K, the run with sampled wave vectors gives 3.7 ± 0.5, 1.38 ± 0.18 and 2.9 ± 0.4
  W/(m K) along a, b and c of S39, against 3.42, 1.14 and 2.36.